# Searches of neighbouring compositions: Al2ZnW3O13

DFT here is VASP in r²SCAN+rVV10. “The potential” is a learned interatomic potential.

The counts of neighbours here take only the O within 1.2 times a cation's shortest bond, which can leave out W's longest bonds.

Al2ZnW4O16, as DFT relaxed it:
C2; a 9.072, b 11.174, c 6.635, α 90.0, β 133.1, γ 90.0
Al 4c 0.758 0.796 0.015
Zn 2b 0.500 0.961 0.500
W 2a 0.500 0.533 0.000
W 4c 0.745 0.714 0.500
W 2a 0.000 0.527 0.000
O 4c 0.708 0.684 0.175
O 4c 0.474 0.810 0.677
O 4c 0.795 0.927 0.855
O 4c 0.056 0.569 0.322
O 4c 0.302 0.926 0.865
O 4c 0.558 0.573 0.317
O 4c 0.208 0.684 0.175
O 4c 0.966 0.804 0.676
Al has 6 O at 1.86–1.97 Å; Zn has 6 O at 1.98–2.16 Å; W has 4 or 6 O at 1.76–2.19 Å, not counting any longer bonds.

The relaxation of Al2ZnW4O16 on the coarser k-mesh, printed by the script:
step   energy/eV  volume/Å³  force/(eV/Å)  pressure/GPa  cycles
   1  -383.93745     245.33        0.4108         1.211      10
   2  -383.95373    245.523        0.0482         -0.02      14
   3  -383.95395    245.473        0.0056         0.016      14

VASP's OSZICAR for Al2ZnW4O16, on the final 4×4×4 k-mesh:
       N       E                     dE             d eps       ncg     rms          rms(c)
DAV:   1    -0.384038967227E+03   -0.38404E+03   -0.58364E+00  8200   0.271E+01    0.831E+01
DAV:   2    -0.383953633153E+03    0.85334E-01   -0.45713E-01  9400   0.215E+01    0.523E+01
DAV:   3    -0.383995165796E+03   -0.41533E-01   -0.13505E-01  9784   0.549E+00    0.331E+00
DAV:   4    -0.383952449218E+03    0.42717E-01   -0.58362E-02  9664   0.384E+00    0.532E-01
DAV:   5    -0.383954032645E+03   -0.15834E-02   -0.10551E-02  8312   0.510E-01    0.615E-01
DAV:   6    -0.383954097835E+03   -0.65190E-04   -0.66299E-04 10408   0.223E-01    0.247E-01
DAV:   7    -0.383954162267E+03   -0.64432E-04   -0.78934E-05  7744   0.602E-02    0.213E-01
DAV:   8    -0.383954153841E+03    0.84258E-05   -0.54589E-06  4224   0.429E-02    0.849E-02
DAV:   9    -0.383954157148E+03   -0.33075E-05   -0.45762E-06  4200   0.304E-02
   1 F= -.38395416E+03 E0= -.38395416E+03  d E =-.203514E-28

Al2ZnW2O10, as DFT relaxed it:
P-1; a 4.500, b 7.380, c 9.603, α 108.4, β 90.0, γ 90.1
Al 1c 0.000 0.500 0.000
Al 2i 0.000 0.897 0.101
Al 1h 0.500 0.500 0.500
Zn 2i 0.991 0.142 0.413
W 2i 0.504 0.276 0.182
W 2i 0.512 0.732 0.297
O 2i 0.294 0.302 0.358
O 2i 0.218 0.702 0.966
O 2i 0.707 0.508 0.851
O 2i 0.252 0.892 0.253
O 2i 0.237 0.098 0.064
O 2i 0.765 0.096 0.217
O 2i 0.758 0.898 0.422
O 2i 0.714 0.315 0.551
O 2i 0.785 0.698 0.135
O 2i 0.712 0.496 0.326
Al has 6 O at 1.86–1.96 Å; Zn has 6 O at 1.97–2.31 Å; W has 6 O at 1.80–2.13 Å.

The relaxation of Al2ZnW2O10 on the coarser k-mesh, printed by the script:
step   energy/eV  volume/Å³  force/(eV/Å)  pressure/GPa  cycles
   1  -449.48014    302.489        0.4505           1.1      11
   2  -449.50232    302.514        0.0612         0.036      15
   3  -449.50276     302.48        0.0276        -0.012      15

VASP's OSZICAR for Al2ZnW2O10, on the final 5×4×3 k-mesh:
       N       E                     dE             d eps       ncg     rms          rms(c)
DAV:   1    -0.449620668916E+03   -0.44962E+03   -0.74537E+00 15136   0.281E+01    0.854E+01
DAV:   2    -0.449507347833E+03    0.11332E+00   -0.70322E-01 14760   0.251E+01    0.536E+01
DAV:   3    -0.449535048747E+03   -0.27701E-01   -0.13088E-01 15464   0.992E+00    0.144E+00
DAV:   4    -0.449506846285E+03    0.28202E-01   -0.50524E-02 15832   0.572E+00    0.439E-01
DAV:   5    -0.449507919022E+03   -0.10727E-02   -0.10558E-02 14160   0.469E-01    0.910E-01
DAV:   6    -0.449508007326E+03   -0.88305E-04   -0.95922E-04 16624   0.312E-01    0.217E-01
DAV:   7    -0.449508192238E+03   -0.18491E-03   -0.20157E-04 14928   0.716E-02    0.620E-02
DAV:   8    -0.449508259321E+03   -0.67083E-04   -0.75460E-06  7192   0.781E-02    0.144E-02
DAV:   9    -0.449508256797E+03    0.25241E-05   -0.11998E-05  6744   0.413E-02
   1 F= -.44950826E+03 E0= -.44950826E+03  d E =-.827070E-15

Al2Zn2W4O17, as DFT relaxed it:
P1; a 4.971, b 5.046, c 11.601, α 97.0, β 94.4, γ 94.8
Al 0.825 0.283 0.267
Al 0.968 0.995 0.986
Zn 0.134 0.064 0.485
Zn 0.620 0.181 0.753
W 0.613 0.621 0.530
W 0.260 0.794 0.237
W 0.146 0.627 0.717
W 0.608 0.423 0.033
O 0.144 0.495 0.297
O 0.592 0.556 0.193
O 0.289 0.365 0.777
O 0.648 0.737 0.975
O 0.738 0.410 0.418
O 0.017 0.998 0.317
O 0.466 0.865 0.452
O 0.517 0.064 0.250
O 0.949 0.841 0.588
O 0.295 0.413 0.556
O 0.461 0.832 0.683
O 0.805 0.425 0.661
O 0.857 0.210 0.110
O 0.118 0.770 0.090
O 0.062 0.824 0.843
O 0.780 0.231 0.909
O 0.288 0.240 0.001
Al has 6 O at 1.79–2.09 Å; Zn has 4 O at 1.90–2.04 Å; W has 4 or 5 O at 1.75–1.95 Å, not counting any longer bonds.

The relaxation of Al2Zn2W4O17 on the coarser k-mesh, printed by the script:
step   energy/eV  volume/Å³  force/(eV/Å)  pressure/GPa  cycles
   1  -401.39138    289.255        0.4592         0.703      12
   2   -401.3566      283.5        0.4708         1.307      13
   3  -401.40736    286.628        0.1439         0.416      15
   4  -401.40229    286.224        0.2025         -0.03      14
   5  -401.41265    287.036        0.0727         0.117      16
   6  -401.41098    286.901        0.1079         0.121      15
   7  -401.41416    286.696        0.0248         0.265      16

VASP's OSZICAR for Al2Zn2W4O17, on the final 5×5×2 k-mesh:
       N       E                     dE             d eps       ncg     rms          rms(c)
DAV:   1    -0.401529200673E+03   -0.40153E+03   -0.60404E+00 11240   0.436E+01    0.766E+01
DAV:   2    -0.401425571373E+03    0.10363E+00   -0.11072E+00 11508   0.302E+01    0.542E+01
DAV:   3    -0.401432075852E+03   -0.65045E-02   -0.19479E-01 11920   0.698E+00    0.136E+01
DAV:   4    -0.401416710470E+03    0.15365E-01   -0.78733E-02 11724   0.556E+00    0.270E+00
DAV:   5    -0.401417277407E+03   -0.56694E-03   -0.17871E-02 10752   0.744E-01    0.158E+00
DAV:   6    -0.401416999928E+03    0.27748E-03   -0.15665E-03 11792   0.560E-01    0.203E-01
DAV:   7    -0.401417052291E+03   -0.52363E-04   -0.56314E-04 11328   0.305E-01    0.125E-01
DAV:   8    -0.401417065907E+03   -0.13616E-04   -0.11455E-04 11032   0.952E-02    0.829E-02
DAV:   9    -0.401417063118E+03    0.27887E-05   -0.15667E-05  5904   0.715E-02
   1 F= -.40141706E+03 E0= -.40141706E+03  d E =-.147037E-11

Al2Zn2W3O14, as DFT relaxed it:
P1; a 4.565, b 7.433, c 7.469, α 60.8, β 88.5, γ 89.3
Al 0.502 0.022 0.767
Al 0.526 0.767 0.223
Zn 0.504 0.214 0.020
Zn 0.485 0.333 0.334
W 0.007 0.939 0.454
W 0.006 0.446 0.614
W 0.002 0.614 0.941
O 0.741 0.282 0.583
O 0.731 0.588 0.138
O 0.763 0.139 0.293
O 0.772 0.858 0.713
O 0.781 0.717 0.429
O 0.788 0.441 0.845
O 0.271 0.073 0.538
O 0.267 0.543 0.383
O 0.243 0.394 0.084
O 0.249 0.241 0.776
O 0.247 0.804 0.936
O 0.265 0.937 0.264
O 0.193 0.664 0.668
O 0.666 0.986 0.997
Al has 5 or 6 O at 1.79–2.05 Å; Zn has 6 O at 1.92–2.24 Å; W has 6 O at 1.79–2.09 Å.

The relaxation of Al2Zn2W3O14 on the coarser k-mesh, printed by the script:
step   energy/eV  volume/Å³  force/(eV/Å)  pressure/GPa  cycles
   1   -321.8912    222.256        0.4443         1.048      11
   2  -321.91904    221.239        0.1104         0.003      16
   3  -321.91991     221.14        0.0275        -0.048      18

VASP's OSZICAR for Al2Zn2W3O14, on the final 5×4×4 k-mesh:
       N       E                     dE             d eps       ncg     rms          rms(c)
DAV:   1    -0.321969901357E+03   -0.32197E+03   -0.51134E+00 14200   0.194E+01    0.762E+01
DAV:   2    -0.321926380713E+03    0.43521E-01   -0.32054E-01 15240   0.165E+01    0.485E+01
DAV:   3    -0.321957051370E+03   -0.30671E-01   -0.10084E-01 15752   0.908E+00    0.107E+00
DAV:   4    -0.321922885676E+03    0.34166E-01   -0.36632E-02 15440   0.570E+00    0.293E-01
DAV:   5    -0.321924731154E+03   -0.18455E-02   -0.11503E-02 15616   0.663E-01    0.104E+00
DAV:   6    -0.321924704988E+03    0.26165E-04   -0.57518E-04 16432   0.237E-01    0.472E-01
DAV:   7    -0.321924818551E+03   -0.11356E-03   -0.30116E-04 16200   0.192E-01    0.376E-01
DAV:   8    -0.321924811204E+03    0.73466E-05   -0.24998E-05  9936   0.170E-01    0.449E-02
DAV:   9    -0.321924815394E+03   -0.41898E-05   -0.34772E-05  9784   0.463E-02
   1 F= -.32192482E+03 E0= -.32192482E+03  d E =-.324675E-16

WO3, as DFT relaxed it:
P-421m; a 7.557, b 7.557, c 3.878, α 90.0, β 90.0, γ 90.0
W 4e 0.269 0.769 0.058
O 4e 0.256 0.756 0.512
O 8f 0.494 0.249 0.005
W has 5 O at 1.77–2.01 Å, not counting any longer bonds.

The relaxation of WO3 on the coarser k-mesh, printed by the script:
step   energy/eV  volume/Å³  force/(eV/Å)  pressure/GPa  cycles
   1  -318.88409    222.031        0.3128         0.223       9
   2   -318.8959    221.652        0.0755         0.075      12
   3  -318.89767    221.468        0.0558         0.007      10
   4  -318.89837    221.462        0.0394        -0.024      12
   5  -318.89854    221.494        0.0081        -0.005      12

VASP's OSZICAR for WO3, on the final 6×3×3 k-mesh:
       N       E                     dE             d eps       ncg     rms          rms(c)
DAV:   1    -0.319089435163E+03   -0.31909E+03   -0.41593E+00  2680   0.159E+01    0.834E+01
DAV:   2    -0.318902283512E+03    0.18715E+00   -0.40707E-01  3272   0.517E+00    0.479E+01
DAV:   3    -0.318952587562E+03   -0.50304E-01   -0.24017E-01  3216   0.409E+00    0.906E+00
DAV:   4    -0.318898188444E+03    0.54399E-01   -0.85062E-02  3200   0.240E+00    0.391E-01
DAV:   5    -0.318899540311E+03   -0.13519E-02   -0.83273E-03  2880   0.515E-01    0.466E-01
DAV:   6    -0.318899574009E+03   -0.33699E-04   -0.57886E-04  3288   0.155E-01    0.178E-01
DAV:   7    -0.318899562992E+03    0.11018E-04   -0.23765E-05  2720   0.478E-02    0.132E-01
DAV:   8    -0.318899556706E+03    0.62855E-05   -0.33105E-06  1576   0.207E-02    0.332E-02
DAV:   9    -0.318899554298E+03    0.24085E-05   -0.25905E-06  1440   0.126E-02
   1 F= -.31889955E+03 E0= -.31889955E+03  d E =-.235989E-26

The lowest states of the two searches for Al2ZnW4O16, in the potential:
group  atoms  Å³/atom  meV/atom
C2        23    10.67       0.0
I-42m     23    12.22       0.8
I-42m     23    12.22       0.8
P1        46    10.67       4.0
P1        23    10.53       4.6
P1        46    10.69       6.5
P1        46    10.69       8.0
P1        46    12.27      10.9
P1        46    12.26      11.0
I-4       23    12.31      11.3
P1        46    12.18      12.4
P1        46    12.17      16.7

The lowest of them:
C2; a 9.071, b 11.167, c 6.633, α 90.0, β 133.1, γ 90.0
Al 4c 0.245 0.705 0.987
Zn 2b 0.500 0.537 0.500
W 2a 0.000 0.967 0.000
W 4c 0.745 0.786 0.500
W 2a 0.500 0.973 0.000
O 4c 0.033 0.815 0.825
O 4c 0.297 0.690 0.325
O 4c 0.439 0.573 0.143
O 4c 0.235 0.930 0.678
O 4c 0.935 0.574 0.132
O 4c 0.742 0.927 0.684
O 4c 0.533 0.816 0.825
O 4c 0.790 0.696 0.326
Al has 6 O at 1.87–1.97 Å; Zn has 6 O at 1.98–2.18 Å; W has 4 or 6 O at 1.76–2.07 Å, not counting any longer bonds.

The lowest states of the two searches for Al2ZnW2O10, in the potential:
group  atoms  Å³/atom  meV/atom
P-1       30    10.08       0.0
P1        30    10.04       6.7
P1        30    10.08       7.6
P-1       30    10.28       9.6
C2        15    10.26      10.7
C2        15    10.26      10.7
C2/m      15     9.84      11.5
Cm        15    12.55      13.7
P-1       30    11.12      24.2
P1        15    11.47      25.4
C2/m      15    12.71      27.8
C2        15    10.34      27.8

The lowest of them:
P-1; a 4.502, b 7.373, c 9.601, α 108.4, β 90.1, γ 90.0
Al 1c 0.000 0.500 0.000
Al 2i 0.000 0.896 0.101
Al 1h 0.500 0.500 0.500
Zn 2i 0.988 0.146 0.413
W 2i 0.504 0.276 0.182
W 2i 0.514 0.731 0.297
O 2i 0.297 0.301 0.357
O 2i 0.217 0.702 0.966
O 2i 0.705 0.509 0.852
O 2i 0.255 0.890 0.252
O 2i 0.238 0.098 0.065
O 2i 0.766 0.096 0.216
O 2i 0.758 0.898 0.421
O 2i 0.713 0.316 0.553
O 2i 0.787 0.697 0.135
O 2i 0.713 0.495 0.326
Al has 6 O at 1.86–1.97 Å; Zn has 5 O at 1.96–2.12 Å; W has 6 O at 1.79–2.13 Å.

The lowest states of the two searches for Al4ZnW5O22, in the potential:
group  atoms  Å³/atom  meV/atom
P1        32    11.50       0.0
P1        32    11.98       0.9
P1        32    11.71       5.9
P1        32    11.97       7.8
P1        32    12.02       8.7
P1        32    12.05      12.8
P1        32    13.20      29.5
P1        32    13.13      29.8
P1        32    12.02      31.3
P1        64    12.91      31.6
P1        64    13.02      34.4
P1        32    12.65      38.3

The lowest of them:
P1; a 4.999, b 5.039, c 15.116, α 94.8, β 96.6, γ 101.9
Al 0.993 0.664 0.386
Al 0.696 0.973 0.228
Al 0.626 0.113 0.817
Al 0.112 0.503 0.560
Zn 0.269 0.402 0.946
W 0.138 0.471 0.751
W 0.800 0.944 0.599
W 0.320 0.211 0.360
W 0.912 0.893 0.017
W 0.211 0.415 0.166
O 0.854 0.093 0.135
O 0.798 0.089 0.719
O 0.363 0.906 0.403
O 0.807 0.093 0.928
O 0.651 0.433 0.377
O 0.964 0.776 0.506
O 0.207 0.267 0.644
O 0.094 0.438 0.284
O 0.924 0.940 0.322
O 0.051 0.661 0.124
O 0.991 0.666 0.660
O 0.550 0.624 0.194
O 0.468 0.737 0.583
O 0.766 0.232 0.543
O 0.408 0.762 0.791
O 0.164 0.397 0.446
O 0.878 0.480 0.823
O 0.156 0.750 0.967
O 0.254 0.227 0.059
O 0.397 0.115 0.237
O 0.630 0.623 0.002
O 0.329 0.254 0.828
Al has 4 to 6 O at 1.76–2.01 Å; Zn has 4 O at 1.95–1.98 Å; W has 4 or 5 O at 1.72–2.09 Å, not counting any longer bonds.

The lowest states of the two searches for Al2Zn2W4O17, in the potential:
group  atoms  Å³/atom  meV/atom
P1        25    11.57       0.0
P1        50    11.46       1.9
P1        25    11.55       7.6
P1        50    11.54       8.9
P1        50    11.56      18.3
P1        50    11.72      21.5
P1        25    11.59      27.5
P1        25    11.53      27.9
P1        25    11.66      29.3
P1        50    11.50      29.9
P1        25    11.37      31.2
P1        50    11.57      32.9

The lowest of them:
P1; a 4.987, b 5.074, c 11.608, α 97.3, β 94.4, γ 94.8
Al 0.827 0.283 0.267
Al 0.966 0.995 0.986
Zn 0.136 0.062 0.487
Zn 0.621 0.182 0.752
W 0.613 0.620 0.531
W 0.262 0.797 0.237
W 0.146 0.628 0.716
W 0.604 0.419 0.033
O 0.139 0.501 0.296
O 0.589 0.551 0.192
O 0.288 0.369 0.777
O 0.651 0.729 0.976
O 0.735 0.412 0.418
O 0.023 0.005 0.318
O 0.467 0.860 0.453
O 0.524 0.058 0.252
O 0.948 0.839 0.589
O 0.297 0.413 0.556
O 0.460 0.833 0.683
O 0.806 0.427 0.661
O 0.854 0.209 0.110
O 0.122 0.779 0.091
O 0.063 0.824 0.843
O 0.774 0.223 0.909
O 0.284 0.245 0.999
Al has 6 O at 1.80–2.10 Å; Zn has 4 O at 1.90–2.05 Å; W has 4 or 5 O at 1.74–1.95 Å, not counting any longer bonds.

The lowest states of the two searches for Al2Zn2W3O14, in the potential:
group  atoms  Å³/atom  meV/atom
P1        21    10.58       0.0
P1        21    10.58       0.0
P1        42    10.54       2.2
P1        42    10.53       9.6
P1        42    10.55      11.0
P1        42    10.55      13.2
P1        42    10.56      14.1
P1        42    10.54      14.2
P1        42    10.56      14.4
P1        21    10.56      17.1
P1        42    10.49      19.3
P1        42    10.58      19.4

The lowest of them:
P1; a 4.573, b 7.445, c 7.489, α 60.7, β 88.1, γ 89.2
Al 0.502 0.018 0.767
Al 0.532 0.766 0.228
Zn 0.507 0.215 0.017
Zn 0.482 0.333 0.334
W 0.009 0.939 0.455
W 0.007 0.446 0.614
W 0.002 0.612 0.941
O 0.743 0.285 0.582
O 0.730 0.588 0.136
O 0.766 0.137 0.295
O 0.771 0.858 0.713
O 0.784 0.718 0.429
O 0.788 0.441 0.845
O 0.271 0.073 0.539
O 0.269 0.545 0.383
O 0.241 0.393 0.083
O 0.249 0.242 0.774
O 0.241 0.804 0.932
O 0.267 0.937 0.268
O 0.192 0.664 0.668
O 0.658 0.983 0.997
Al has 5 or 6 O at 1.78–2.09 Å; Zn has 6 O at 1.92–2.27 Å; W has 6 O at 1.78–2.10 Å.

The lowest states of the two searches for Al2Zn2W5O20, in the potential:
group  atoms  Å³/atom  meV/atom
P1        58    11.88       0.0
P1        58    11.88       0.8
P1        58    11.70       1.0
P1        58    11.76       3.0
P1        58    11.47       4.5
P1        58    11.64       4.7
P1        58    12.28       4.8
P1        58    12.55       7.7
P1        58    12.54       7.9
P1        58    12.58       8.7
P1        58    12.48       8.7
P1        58    12.49       8.9

The lowest of them:
P1; a 7.204, b 7.543, c 12.688, α 90.2, β 90.8, γ 90.7
Al 0.648 0.993 0.335
Al 0.026 0.638 0.488
Al 0.821 0.317 0.113
Al 0.296 0.195 0.742
Zn 0.032 0.589 0.964
Zn 0.517 0.687 0.495
Zn 0.491 0.118 0.545
Zn 0.084 0.170 0.942
W 0.527 0.105 0.993
W 0.207 0.637 0.702
W 0.787 0.174 0.749
W 0.929 0.871 0.125
W 0.284 0.178 0.252
W 0.769 0.673 0.742
W 0.318 0.666 0.264
W 0.743 0.398 0.381
W 0.029 0.123 0.500
W 0.534 0.608 0.002
O 0.072 0.073 0.200
O 0.315 0.436 0.742
O 0.508 0.564 0.334
O 0.787 0.902 0.766
O 0.018 0.627 0.812
O 0.050 0.162 0.783
O 0.792 0.628 0.429
O 0.151 0.646 0.363
O 0.601 0.662 0.641
O 0.533 0.140 0.701
O 0.376 0.121 0.101
O 0.751 0.091 0.086
O 0.854 0.114 0.602
O 0.963 0.666 0.630
O 0.253 0.402 0.218
O 0.474 0.663 0.134
O 0.357 0.174 0.889
O 0.650 0.602 0.863
O 0.835 0.144 0.387
O 0.381 0.900 0.274
O 0.000 0.361 0.026
O 0.310 0.575 0.954
O 0.975 0.388 0.471
O 0.040 0.895 0.478
O 0.220 0.175 0.389
O 0.556 0.928 0.456
O 0.609 0.378 0.037
O 0.527 0.875 0.969
O 0.792 0.401 0.722
O 0.222 0.161 0.598
O 0.821 0.405 0.241
O 0.114 0.720 0.162
O 0.315 0.828 0.747
O 0.717 0.175 0.885
O 0.543 0.195 0.287
O 0.778 0.872 0.241
O 0.259 0.631 0.557
O 0.580 0.338 0.481
O 0.805 0.692 0.048
O 0.041 0.944 0.004
Al has 4 to 6 O at 1.73–1.94 Å; Zn has 4 or 5 O at 1.89–2.24 Å; W has 5 or 6 O at 1.72–2.16 Å, not counting any longer bonds.
